# Phonons of RbTlCl3 in DFT: CsRbTlCoCl6

Calculated with VASP (r²SCAN+rVV10) and phonopy.

## The displacements

| Run | Atom | Displacement (Å) | Energy above the undisplaced cell (meV) | Restoring force over displacement (eV/Å²) | Electronic steps |
| --- | --- | --- | --- | --- | --- |
| 1 | Cl 1 | 0.0051 −0.0106 −0.0161 | 0.26 | 1.541 | 15 |
| 2 | Cl 1 | −0.0051 −0.0106 0.0161 | 0.53 | 3.463 | 16 |
| 3 | Cl 1 | −0.0124 0.0000 −0.0157 | 0.44 | 2.637 | 18 |
| 4 | Cl 5 | 0.0051 −0.0106 −0.0161 | 0.81 | 3.319 | 19 |
| 5 | Cl 5 | −0.0051 −0.0106 0.0161 | 0.25 | 1.609 | 15 |
| 6 | Cl 5 | −0.0124 0.0000 −0.0157 | 0.91 | 3.392 | 5 |
| 7 | Cl 7 | 0.0051 −0.0106 −0.0161 | 0.16 | 1.274 | 13 |
| 8 | Cl 7 | −0.0051 −0.0106 0.0161 | 0.92 | 3.862 | 18 |
| 9 | Cl 7 | −0.0124 0.0000 −0.0157 | 0.85 | 4.243 | 14 |
| 10 | Cl 17 | 0.0051 −0.0106 −0.0161 | 0.89 | 3.173 | 13 |
| 11 | Cl 17 | −0.0051 −0.0106 0.0161 | 0.36 | 1.115 | 15 |
| 12 | Cl 17 | −0.0124 0.0000 −0.0157 | 0.35 | 2.140 | 15 |
| 13 | Cl 21 | 0.0051 −0.0106 −0.0161 | 0.66 | 4.007 | 25 |
| 14 | Cl 21 | −0.0051 −0.0106 0.0161 | 0.70 | 3.616 | 15 |
| 15 | Cl 21 | −0.0124 0.0000 −0.0157 | 0.35 | 1.994 | 15 |
| 16 | Cl 25 | 0.0051 −0.0106 −0.0161 | 0.32 | 3.028 | 25 |
| 17 | Cl 25 | −0.0051 −0.0106 0.0161 | 1.17 | 4.611 | 13 |
| 18 | Cl 25 | −0.0124 0.0000 −0.0157 | 0.59 | 3.114 | 19 |
| 19 | Rb 49 | 0.0051 −0.0106 −0.0161 | 0.36 | 1.893 | 14 |
| 20 | Rb 49 | −0.0051 −0.0106 0.0161 | 0.26 | 1.007 | 31 |
| 21 | Rb 49 | −0.0124 0.0000 −0.0157 | 0.26 | 1.266 | 15 |
| 22 | Rb 57 | 0.0051 −0.0106 −0.0161 | 0.37 | 1.847 | 16 |
| 23 | Rb 57 | −0.0051 −0.0106 0.0161 | 0.43 | 1.932 | 40 |
| 24 | Rb 57 | −0.0124 0.0000 −0.0157 | 0.49 | 2.678 | 43 |
| 25 | Tl 65 | 0.0051 −0.0106 −0.0161 | 0.53 | 1.633 | 16 |
| 26 | Tl 65 | −0.0051 −0.0106 0.0161 | 0.30 | 0.899 | 15 |
| 27 | Tl 65 | −0.0124 0.0000 −0.0157 | 0.21 | 1.416 | 13 |
| 28 | Tl 67 | 0.0051 −0.0106 −0.0161 | 1.58 | 7.920 | 15 |
| 29 | Tl 67 | −0.0051 −0.0106 0.0161 | 1.63 | 8.103 | 13 |
| 30 | Tl 67 | −0.0124 0.0000 −0.0157 | 1.86 | 9.339 | 28 |
| 31 | Tl 69 | 0.0051 −0.0106 −0.0161 | 1.76 | 8.766 | 15 |
| 32 | Tl 69 | −0.0051 −0.0106 0.0161 | 2.11 | 10.547 | 15 |
| 33 | Tl 69 | −0.0124 0.0000 −0.0157 | 1.76 | 8.744 | 15 |
| 34 | Cl 1 | −0.0051 0.0106 0.0161 | 0.36 | 1.509 | 13 |
| 35 | Cl 1 | 0.0051 0.0106 −0.0161 | 0.89 | 3.602 | 21 |
| 36 | Cl 1 | 0.0124 0.0000 0.0157 | 0.59 | 2.527 | 15 |
| 37 | Cl 5 | −0.0051 0.0106 0.0161 | 0.53 | 3.321 | 14 |
| 38 | Cl 5 | 0.0051 0.0106 −0.0161 | 0.39 | 1.597 | 18 |
| 39 | Cl 5 | 0.0124 0.0000 0.0157 | 0.43 | 3.300 | 14 |
| 40 | Cl 7 | −0.0051 0.0106 0.0161 | 0.39 | 1.387 | 5 |
| 41 | Cl 7 | 0.0051 0.0106 −0.0161 | 0.66 | 4.014 | 13 |
| 42 | Cl 7 | 0.0124 0.0000 0.0157 | 0.83 | 4.108 | 17 |
| 43 | Cl 17 | −0.0051 0.0106 0.0161 | 0.39 | 3.175 | 15 |
| 44 | Cl 17 | 0.0051 0.0106 −0.0161 | 0.10 | 1.101 | 13 |
| 45 | Cl 17 | 0.0124 0.0000 0.0157 | 0.52 | 2.081 | 13 |
| 46 | Cl 21 | −0.0051 0.0106 0.0161 | 0.93 | 3.908 | 13 |
| 47 | Cl 21 | 0.0051 0.0106 −0.0161 | 0.78 | 3.740 | 31 |
| 48 | Cl 21 | 0.0124 0.0000 0.0157 | 0.47 | 2.058 | 14 |
| 49 | Cl 25 | −0.0051 0.0106 0.0161 | 0.88 | 2.988 | 16 |
| 50 | Cl 25 | 0.0051 0.0106 −0.0161 | 0.76 | 5.000 | 17 |
| 51 | Cl 25 | 0.0124 0.0000 0.0157 | 0.66 | 3.110 | 15 |
| 52 | Rb 49 | −0.0051 0.0106 0.0161 | 0.41 | 1.901 | 14 |
| 53 | Rb 49 | 0.0051 0.0106 −0.0161 | 0.14 | 0.980 | 22 |
| 54 | Rb 49 | 0.0124 0.0000 0.0157 | 0.25 | 1.272 | 30 |
| 55 | Rb 57 | −0.0051 0.0106 0.0161 | 0.39 | 1.828 | 13 |
| 56 | Rb 57 | 0.0051 0.0106 −0.0161 | 0.35 | 1.937 | 40 |
| 57 | Rb 57 | 0.0124 0.0000 0.0157 | 0.54 | 2.727 | 40 |
| 58 | Tl 65 | −0.0051 0.0106 0.0161 | 0.13 | 1.592 | 20 |
| 59 | Tl 65 | 0.0051 0.0106 −0.0161 | 0.07 | 0.910 | 15 |
| 60 | Tl 65 | 0.0124 0.0000 0.0157 | 0.39 | 1.513 | 15 |
| 61 | Tl 67 | −0.0051 0.0106 0.0161 | 1.59 | 7.922 | 17 |
| 62 | Tl 67 | 0.0051 0.0106 −0.0161 | 1.62 | 8.106 | 15 |
| 63 | Tl 67 | 0.0124 0.0000 0.0157 | 1.86 | 9.328 | 30 |
| 64 | Tl 69 | −0.0051 0.0106 0.0161 | 1.76 | 8.771 | 18 |
| 65 | Tl 69 | 0.0051 0.0106 −0.0161 | 2.11 | 10.553 | 15 |
| 66 | Tl 69 | 0.0124 0.0000 0.0157 | 1.76 | 8.746 | 14 |

## The run that the report quotes

```
DAV:   9    -0.149785228041E+04    0.27152E-03   -0.33123E-04  1560   0.958E-02    0.268E-01
DAV:  10    -0.149785203003E+04    0.25038E-03   -0.66727E-04  1352   0.103E-01    0.516E-02
DAV:  11    -0.149785207488E+04   -0.44847E-04   -0.57580E-04  1472   0.421E-02    0.522E-02
DAV:  12    -0.149785208541E+04   -0.10529E-04   -0.67362E-05  1360   0.197E-02    0.526E-02
DAV:  13    -0.149785209281E+04   -0.74010E-05   -0.17948E-05  1040   0.119E-02    0.187E-02
DAV:  14    -0.149785209540E+04   -0.25923E-05   -0.51541E-06   664   0.843E-03    0.103E-02
DAV:  15    -0.149785209523E+04    0.17359E-06   -0.16935E-06   552   0.709E-03
   1 F= -.14978521E+04 E0= -.14978521E+04  d E =-.281509E-30
```

```
  FREE ENERGIE OF THE ION-ELECTRON SYSTEM (eV)
  ---------------------------------------------------
  free  energy   TOTEN  =     -1497.85209523 eV

  energy  without entropy=    -1497.85209523  energy(sigma->0) =    -1497.85209523
 POSITION                                       TOTAL-FORCE (eV/Angst)
 -----------------------------------------------------------------------------------
     -8.44060     -9.91587    -10.49251        -0.008042     -0.013342      0.004715
     -8.44060     -2.14809    -10.49251        -0.007378     -0.009728      0.002511
     -0.91192    -13.38746     -1.28010         0.007455      0.011867     -0.000923
     -0.91192     -5.61968     -1.28010         0.006804      0.008211      0.001261
     -3.15002    -13.83944     -4.62675         0.007568      0.003598      0.008455
     -3.15002     -6.07167     -4.62675         0.004933      0.001384      0.007556
     -6.33337     -5.43102    -15.91978        -0.010895      0.034256     -0.042387
    -10.09517     -5.43102     -4.12732         0.006928      0.000460     -0.005387
     -6.20250     -9.46389     -7.14586        -0.009872     -0.005270     -0.010225
     -6.20250     -1.69611     -7.14586        -0.007214     -0.003052     -0.009318
      0.74265    -10.10453     -7.64529        -0.007179     -0.002027      0.005041
     -3.01915    -10.10453      4.14717        -0.027500      0.034303     -0.034564
    -10.32150     -9.50357     -4.59628        -0.003683      0.019892     -0.001826
     -6.55969     -9.50357    -16.38874        -0.007858      0.007937      0.000729
     -2.79283     -6.03198      4.61613         0.006952     -0.013644     -0.002726
      0.96898     -6.03198     -7.17633         0.011279     -0.001257     -0.005143
     -6.76102    -14.00755     -5.86486        -0.007303      0.019065     -0.000604
     -6.76102     -6.23977     -5.86486        -0.008632      0.017051      0.000864
     -2.59150     -9.29578     -5.90775         0.006912     -0.018426     -0.001759
     -2.59150     -1.52801     -5.90775         0.008290     -0.016411     -0.003220
     -0.19581    -11.66492     -4.40661        -0.001200     -0.008537     -0.003513
     -0.19581     -3.89715     -4.40661         0.046946     -0.004976     -0.042514
     -9.15671    -11.63840     -7.36600         0.052751      0.010224     -0.038019
     -9.15671     -3.87063     -7.36600         0.000912      0.007237      0.002927
     -5.38302     -8.86368     -3.59798         0.011594     -0.003068     -0.011852
     -1.62122     -8.86368    -15.39044         0.013159     -0.002124     -0.013885
     -7.73130     -6.67187      3.61783        -0.010935      0.003314      0.009706
     -3.96949     -6.67187     -8.17463        -0.012513      0.002375      0.011714
     -8.21427    -13.98842    -10.02355         0.007577      0.001261     -0.003154
     -8.21427     -6.22064    -10.02355         0.006582     -0.002124     -0.003849
     -5.03092     -5.58000      1.26948         0.008132     -0.006306      0.010836
     -1.26911     -5.58000    -10.52298         0.008143     -0.002385      0.009218
     -1.13825     -9.31491     -1.74906        -0.007539      0.000358      0.006594
     -1.13825     -1.54713     -1.74906        -0.006524      0.003700      0.007275
     -8.08340     -9.95555     -1.24963        -0.006648      0.004257     -0.008517
     -4.32160     -9.95555    -13.04209        -0.006677      0.000376     -0.006904
     -4.47240    -10.12366     -0.01152         0.008921      0.018779      0.000365
     -0.71060    -10.12366    -11.80399         0.007044      0.017129     -0.000175
     -8.64192     -5.41189      0.03137        -0.008521     -0.018342      0.002453
     -4.88012     -5.41189    -11.76109        -0.006650     -0.016709      0.002974
     -2.07671     -7.75452      1.48962        -0.003003      0.006249      0.000004
      1.68509     -7.75452    -10.30284        -0.000395      0.008625     -0.003347
    -11.03761     -7.78104     -1.46977         0.001714     -0.007147      0.003050
     -7.27581     -7.78104    -13.26223        -0.000898     -0.009491      0.006386
     -3.50212    -10.55576     -9.49421         0.010659      0.001572     -0.010785
     -3.50212     -2.78799     -9.49421         0.013206      0.004328     -0.011191
     -5.85040    -12.74757     -2.27840        -0.010911     -0.001094      0.012397
     -5.85040     -4.97979     -2.27840        -0.013440     -0.003858      0.012796
     -1.81855     -4.19714      1.63775         0.003009      0.001939     -0.002135
     -1.81855    -11.96492      1.63775         0.001862     -0.002680     -0.009087
     -7.53397     -3.57064    -13.41037        -0.003254     -0.005359     -0.006519
     -7.53397    -11.33841    -13.41037        -0.002138     -0.000727      0.000441
     -3.69945     -7.45452      7.53399         0.001378     -0.001953      0.000850
      0.06235     -7.45452     -4.25848         0.006271      0.006164     -0.002645
     -9.41487     -8.08103     -7.51413         0.001174      0.008912     -0.000072
     -5.65306     -8.08103    -19.30660        -0.003986      0.000607      0.003180
     -7.49494    -11.11942     -4.52636         0.000593     -0.001762      0.004060
     -7.49494     -3.35164     -4.52636         0.001382      0.002228     -0.000891
     -1.85758    -12.18391     -7.24625        -0.001120     -0.000740      0.001785
     -1.85758     -4.41614     -7.24625        -0.001866     -0.004644      0.006537
     -5.61403     -8.30002    -10.42259         0.001815     -0.000733     -0.002458
     -9.37584     -8.30002      1.36987         0.000805     -0.002242     -0.001708
      0.02332     -7.23553    -13.14248        -0.001597      0.000895      0.000782
     -3.73848     -7.23553     -1.35002        -0.000672      0.002336      0.000055
     -3.15118    -11.12075     -3.11129        -0.007171      0.014146      0.000042
     -3.15118     -3.35298     -3.11129        -0.000328      0.012828     -0.002141
     -4.67626      0.00000     -5.88631        -0.000607     -0.001938      0.003025
     -4.67626     -7.76778     -5.88631         0.003823      0.003521      0.002835
     -1.87575    -11.64103      5.88009        -0.068215     -0.098485      0.174918
     -1.88090     -3.88389      5.89623         0.001318      0.004355      0.002185
     -1.27028     -8.29869     -9.00752        -0.006250     -0.013583      0.000828
     -5.03209     -8.29869      2.78495        -0.014124     -0.007575     -0.003819
     -6.20134    -12.18258     -8.66132         0.013666     -0.015497     -0.002920
     -6.20134     -4.41480     -8.66132         0.007000     -0.014200     -0.000691
      0.00000      0.00000      0.00000        -0.002744     -0.004467     -0.002907
      0.00000     -7.76778      0.00000         0.002790      0.004766     -0.007215
     -6.55716     -3.88389      0.00993        -0.000718      0.002755     -0.003321
     -2.79536     -3.88389    -11.78254        -0.002796     -0.002809     -0.002386
     -4.32043     -7.23686    -14.55756        -0.000128      0.020760     -0.004661
     -8.08224     -7.23686     -2.76509         0.007772      0.014694      0.000009
 -----------------------------------------------------------------------------------
    total drift:                               -0.000190     -0.000149     -0.000082
```

## Frequencies at the wave vectors that the supercell holds, in THz

(0.500, 0.500, 0.500): 0.56 0.56 0.70 0.70 0.71 0.71 0.84 0.84 1.01 1.01 1.01 1.01 1.10 1.10 1.13 1.13 1.24 1.24 1.28 1.28 1.28 1.28 1.32 1.32 1.38 1.38 1.45 1.45 1.66 1.66 1.71 1.71 1.74 1.74 1.85 1.85 1.90 1.90 1.96 1.96 2.03 2.03 2.13 2.13 2.19 2.19 2.28 2.28 2.29 2.29 2.46 2.46 2.63 2.63 2.68 2.68 2.75 2.75 2.84 2.84 2.84 2.84 3.00 3.00 3.14 3.14 3.21 3.21 3.29 3.29 3.45 3.45 3.55 3.55 3.71 3.71 3.75 3.75 3.79 3.79 3.89 3.89 3.90 3.90 4.09 4.09 4.10 4.10 4.29 4.29 4.35 4.35 4.63 4.63 4.75 4.75 4.83 4.83 5.09 5.09 5.43 5.43 5.99 5.99 6.24 6.24 6.33 6.33 6.64 6.64 7.01 7.01 7.26 7.26 7.53 7.53 7.68 7.68 7.75 7.75

Further known sources of error: the electrons' incomplete convergence; the phonons' missing dipole–dipole term.
